# A search for the full decomposition for S43: K2CrPdO5

Its self-consistent runs, the preliminary ones and those for corrections included. Energies and band edges depend on the cutoff and k-points, and different programs and functionals share no zero
| Program | Functional | Cutoff (eV) | Cell | Å³/atom | k-points | Energy (eV) | Pressure (GPa) | Largest force (eV/Å) |
| --- | --- | --- | --- | --- | --- | --- | --- | --- |
| VASP | r2scan+rvv10 (spin) | 500 | Pd2O2 | 12.539 | 18 | −56.13627 |  | 0.0000 |
| VASP | r2scan+rvv10 | 600 | Pd2O2 | 12.369 | 24 | −56.15381 | 0.167 | 0.0000 |
| VASP | r2scan+rvv10 (spin) | 500 | Pd2O2 | 12.369 | 40 | −56.13822 |  | 0.0000 |
| VASP | r2scan+rvv10 | 500 | Pd2O2 | 12.369 | 40 | −56.13822 |  | 0.0000 |
| VASP | r2scan+rvv10 (spin) | 500 | Pd4O4 | 12.369 | 20 | −112.27782 |  | 0.0000 |
| VASP | r2scan+rvv10 | 600 | Pd2O2 | 12.369 | 216 | −56.14972 | 0.126 | 0.0000 |
| VASP | r2scan+rvv10 (spin) | 500 | K8Cr4O16 | 16.925 | 6 | −284.39742 |  | 0.3040 |
| VASP | r2scan+rvv10 | 600 | K8Cr4O16 | 15.991 | 5 | −284.65547 | 0.025 | 0.0145 |
| VASP | r2scan+rvv10 | 600 | K8Cr4O16 | 15.991 | 16 | −284.65645 | −0.056 | 0.0129 |
| VASP | r2scan+rvv10 (spin) | 500 | Cr1Pd1 | 15.114 | 14 | −37.41040 |  | 0.0000 |
| VASP | r2scan+rvv10 (spin) | 600 | Cr1Pd1 | 14.987 | 40 | −37.47987 | −0.149 | 0.0000 |
| VASP | r2scan+rvv10 (spin) | 500 | Cr2Pd2 | 14.987 | 35 | −75.15393 |  | 0.0000 |
| VASP | r2scan+rvv10 (spin) | 500 | Cr1Pd1 | 14.987 | 70 | −37.44971 |  | 0.0000 |
| VASP | r2scan+rvv10 (spin) | 500 | Cr1Pd1 | 14.987 | 60 | −37.44249 |  | 0.0000 |
| VASP | r2scan+rvv10 (spin) | 500 | Cr2Pd2 | 14.987 | 112 | −74.86616 |  | 0.0000 |
| VASP | r2scan+rvv10 (spin) | 500 | Cr1Pd1 | 14.987 | 84 | −37.44406 |  | 0.0000 |
| VASP | r2scan+rvv10 (spin) | 500 | Cr2Pd2 | 14.987 | 80 | −75.37329 |  | 0.0000 |
| VASP | r2scan+rvv10 (spin) | 500 | Cr4Pd4 | 14.987 | 49 | −150.24229 |  | 0.2297 |
| VASP | r2scan+rvv10 (spin) | 600 | Cr2Pd2 | 14.332 | 24 | −75.69567 | 0.254 | 0.0000 |
| VASP | r2scan+rvv10 (spin) | 600 | Cr2Pd2 | 14.385 | 24 | −75.67562 | −0.107 | 0.0000 |
| VASP | r2scan+rvv10 (spin) | 600 | Cr2Pd2 | 14.385 | 189 | −75.65705 | −0.237 | 0.0000 |
| VASP | r2scan+rvv10 (spin) | 500 | Cr1Pd1 | 15.174 | 24 | −37.47110 |  | 0.0000 |
| VASP | r2scan+rvv10 (spin) | 600 | Cr1Pd1 | 14.874 | 70 | −37.48670 | −0.076 | 0.0000 |
| VASP | r2scan+rvv10 (spin) | 600 | Cr1Pd1 | 14.924 | 70 | −37.48678 | 0.028 | 0.0000 |
| VASP | r2scan+rvv10 (spin) | 500 | Cr2Pd2 | 14.924 | 80 | −75.34446 |  | 0.0000 |
| VASP | r2scan+rvv10 (spin) | 500 | Cr1Pd1 | 14.924 | 140 | −37.45091 |  | 0.0000 |
| VASP | r2scan+rvv10 (spin) | 500 | Cr1Pd1 | 14.924 | 135 | −37.45242 |  | 0.0000 |
| VASP | r2scan+rvv10 (spin) | 500 | Cr2Pd2 | 14.924 | 75 | −74.89117 |  | 0.0000 |
| VASP | r2scan+rvv10 (spin) | 500 | Cr2Pd2 | 14.924 | 75 | −75.16021 |  | 0.0000 |
| VASP | r2scan+rvv10 (spin) | 500 | Cr1Pd1 | 14.924 | 150 | −37.45026 |  | 0.0000 |
| VASP | r2scan+rvv10 (spin) | 500 | Cr2Pd2 | 14.924 | 140 | −74.86138 |  | 0.0000 |
| VASP | r2scan+rvv10 (spin) | 500 | Cr2Pd2 | 14.924 | 128 | −75.39259 |  | 0.0000 |
| VASP | r2scan+rvv10 (spin) | 500 | Cr1Pd1 | 14.924 | 144 | −37.44686 |  | 0.0000 |
| VASP | r2scan+rvv10 (spin) | 600 | Cr2Pd2 | 14.388 | 33 | −75.67541 | −0.156 | 0.0000 |
| VASP | r2scan+rvv10 (spin) | 600 | Cr2Pd2 | 14.383 | 33 | −75.67617 | −0.153 | 0.0000 |
| VASP | r2scan+rvv10 (spin) | 600 | Cr2Pd2 | 14.383 | 200 | −75.65717 | −0.230 | 0.0000 |
| VASP | r2scan+rvv10 (spin) | 500 | Cr1Pd1 | 15.174 | 135 | −37.44906 |  | 0.0000 |
| VASP | r2scan+rvv10 (spin) | 500 | Cr2Pd2 | 15.174 | 75 | −75.18092 |  | 0.0000 |
| VASP | r2scan+rvv10 (spin) | 500 | Cr1Pd1 | 15.174 | 150 | −37.45204 |  | 0.0000 |
| VASP | r2scan+rvv10 (spin) | 500 | Cr1Pd1 | 15.162 | 135 | −37.34416 |  | 0.0000 |
| VASP | r2scan+rvv10 (spin) | 500 | Cr2Pd2 | 15.162 | 75 | −75.05463 |  | 0.0000 |
| VASP | r2scan+rvv10 (spin) | 500 | Cr1Pd1 | 15.162 | 150 | −37.34156 |  | 0.0000 |
| VASP | r2scan+rvv10 (spin) | 500 | Cr2Pd2 | 15.162 | 84 | −75.08884 |  | 0.0000 |
| VASP | r2scan+rvv10 (spin) | 500 | Cr1Pd1 | 15.162 | 140 | −37.34464 |  | 0.0000 |
| VASP | r2scan+rvv10 (spin) | 500 | Cr2Pd2 | 15.162 | 128 | −75.31189 |  | 0.0000 |
| VASP | r2scan+rvv10 (spin) | 500 | Cr1Pd1 | 15.162 | 144 | −37.34417 |  | 0.0000 |
| VASP | r2scan+rvv10 (spin) | 500 | Cr2Pd2 | 15.162 | 75 | −74.80865 |  | 0.0000 |
| VASP | r2scan+rvv10 (spin) | 600 | Cr2Pd2 | 14.904 | 24 | −75.34429 | 0.060 | 0.0000 |
| VASP | r2scan+rvv10 (spin) | 600 | Cr2Pd2 | 14.346 | 24 | −75.69567 | 0.106 | 0.0000 |
| VASP | r2scan+rvv10 (spin) | 600 | Cr2Pd2 | 14.381 | 24 | −75.67557 | −0.073 | 0.0000 |
| VASP | r2scan+rvv10 (spin) | 600 | Cr2Pd2 | 14.381 | 189 | −75.65710 | −0.178 | 0.0000 |
